# A search for the voltage window for S370: Hg3Bi5Cl28

Its self-consistent runs, the preliminary ones and those for corrections included. Energies and band edges depend on the cutoff and k-points, and different programs and functionals share no zero
| Program | Functional | Cutoff (eV) | Cell | Å³/atom | k-points | Energy (eV) | Pressure (GPa) | Largest force (eV/Å) |
| --- | --- | --- | --- | --- | --- | --- | --- | --- |
| VASP | r2scan+rvv10 (spin) | 500 | Cl4 | 29.159 | 15 | −23.65406 |  | 0.0891 |
| VASP | r2scan+rvv10 | 600 | Cl4 | 25.712 | 12 | −23.71812 | 0.001 | 0.0038 |
| VASP | r2scan+rvv10 | 600 | Cl4 | 25.576 | 12 | −23.72197 | 0.000 | 0.0074 |
| VASP | r2scan+rvv10 | 600 | Cl4 | 25.576 | 42 | −23.72262 | 0.094 | 0.0053 |
| VASP | r2scan+rvv10 (spin) | 500 | Bi2Cl6 | 27.472 | 11 | −159.80792 |  | 0.0379 |
| VASP | r2scan+rvv10 | 600 | Bi2Cl6 | 25.738 | 8 | −159.85771 | 0.055 | 0.0153 |
| VASP | r2scan+rvv10 | 600 | Bi2Cl6 | 25.738 | 28 | −159.86136 | 0.116 | 0.0211 |
| VASP | r2scan+rvv10 (spin) | 500 | Hg4Cl8 | 28.817 | 8 | −250.47770 |  | 0.0342 |
| VASP | r2scan+rvv10 | 600 | Hg4Cl8 | 26.480 | 6 | −250.61967 | 0.037 | 0.0074 |
| VASP | r2scan+rvv10 | 600 | Hg4Cl8 | 26.524 | 6 | −250.61997 | 0.015 | 0.0015 |
| VASP | r2scan+rvv10 | 600 | Hg4Cl8 | 26.524 | 22 | −250.64598 | 0.061 | 0.0121 |
| VASP | r2scan+rvv10 (spin) | 500 | Li1Cl1 | 16.998 | 10 | −14.03082 |  | 0.0000 |
| VASP | r2scan+rvv10 | 600 | Li1Cl1 | 16.451 | 10 | −14.03993 | −0.006 | 0.0000 |
| VASP | r2scan+rvv10 | 600 | Li1Cl1 | 16.451 | 35 | −14.04104 | 0.012 | 0.0000 |
| VASP | r2scan+rvv10 (spin) | 500 | Bi2Cl6 | 25.222 | 12 | −159.81692 |  | 0.1250 |
| VASP | r2scan+rvv10 | 600 | Bi2Cl6 | 25.045 | 8 | −159.82542 | 0.109 | 0.0078 |
| VASP | r2scan+rvv10 | 600 | Bi2Cl6 | 25.045 | 28 | −159.83935 | 0.067 | 0.0140 |
